# A pull to the peak of the stress for S15: RbVPo3

Its self-consistent runs, the preliminary ones and those for corrections included. Energies and band edges depend on the cutoff and k-points, and different programs and functionals share no zero
| Program | Functional | Cutoff (eV) | Cell | Å³/atom | k-points | Energy (eV) | Pressure (GPa) | Largest force (eV/Å) |
| --- | --- | --- | --- | --- | --- | --- | --- | --- |
| Our DFT code | r2scan+rvv10 (spin) | 500 | Rb2V2Po6 | 33.432 | 9 | −113801.71440 | −0.102 | 0.0339 |
| Our DFT code | r2scan+rvv10 (spin) | 500 | Rb2V2Po6 | 33.422 | 20 | −113801.62744 | 0.008 | 0.0040 |
| Our DFT code | r2scan+rvv10 (spin) | 500 | Rb2V2Po6 | 33.422 | 40 | −113801.61749 | 0.022 | 0.0071 |
| Our DFT code | r2scan+rvv10 (spin) | 500 | Rb2V2Po6 | 33.568 | 45 | −113801.62124 | −0.111 | 0.0011 |
| Our DFT code | r2scan+rvv10 (spin) | 500 | Rb2V2Po6 | 33.940 | 45 | −113801.61460 | −0.400 | 0.0007 |
| Our DFT code | r2scan+rvv10 (spin) | 500 | Rb2V2Po6 | 33.865 | 45 | −113801.61469 | −0.391 | 0.0015 |
| Our DFT code | r2scan+rvv10 (spin) | 500 | Rb2V2Po6 | 33.421 | 45 | −113801.62219 | 0.003 | 0.0011 |
| Our DFT code | r2scan+rvv10 (spin) | 500 | Rb2V2Po6 | 33.437 | 45 | −113801.62208 | −0.009 | 0.0004 |
| Our DFT code | r2scan+rvv10 (spin) | 500 | Rb2V2Po6 | 33.447 | 45 | −113801.61617 | 0.096 | 0.0017 |
| Our DFT code | r2scan+rvv10 (spin) | 500 | Rb2V2Po6 | 33.594 | 45 | −113801.61761 | −0.053 | 0.0002 |
| Our DFT code | r2scan+rvv10 (spin) | 500 | Rb2V2Po6 | 33.578 | 45 | −113801.61766 | −0.041 | 0.0004 |
| Our DFT code | r2scan+rvv10 (spin) | 500 | Rb2V2Po6 | 33.688 | 45 | −113801.59432 | 0.055 | 0.0015 |
| Our DFT code | r2scan+rvv10 (spin) | 500 | Rb2V2Po6 | 33.985 | 45 | −113801.59594 | −0.209 | 0.0012 |
| Our DFT code | r2scan+rvv10 (spin) | 500 | Rb2V2Po6 | 33.945 | 45 | −113801.59606 | −0.177 | 0.0008 |
| Our DFT code | r2scan+rvv10 (spin) | 500 | Rb2V2Po6 | 34.238 | 45 | −113801.53602 | −0.187 | 0.0003 |
| Our DFT code | r2scan+rvv10 (spin) | 500 | Rb2V2Po6 | 34.432 | 45 | −113801.53730 | −0.352 | 0.0004 |
| Our DFT code | r2scan+rvv10 (spin) | 500 | Rb2V2Po6 | 34.415 | 45 | −113801.53722 | −0.338 | 0.0002 |
| Our DFT code | r2scan+rvv10 (spin) | 500 | Rb2V2Po6 | 34.829 | 45 | −113801.44419 | −0.425 | 0.0006 |
| Our DFT code | r2scan+rvv10 (spin) | 500 | Rb2V2Po6 | 34.892 | 45 | −113801.44402 | −0.472 | 0.0012 |
| Our DFT code | r2scan+rvv10 (spin) | 500 | Rb2V2Po6 | 35.317 | 45 | −113801.32571 | −0.570 | 0.0011 |
| Our DFT code | r2scan+rvv10 (spin) | 500 | Rb2V2Po6 | 35.340 | 45 | −113801.32544 | −0.584 | 0.0006 |
| Our DFT code | r2scan+rvv10 (spin) | 500 | Rb2V2Po6 | 35.738 | 45 | −113801.18638 | −0.676 | 0.0020 |
| Our DFT code | r2scan+rvv10 (spin) | 500 | Rb2V2Po6 | 36.088 | 45 | −113801.03640 | −0.760 | 0.0002 |
| Our DFT code | r2scan+rvv10 (spin) | 500 | Rb2V2Po6 | 36.027 | 45 | −113801.03655 | −0.728 | 0.0008 |
| Our DFT code | r2scan+rvv10 (spin) | 500 | Rb2V2Po6 | 36.261 | 45 | −113800.88451 | −0.795 | 0.0001 |
| Our DFT code | r2scan+rvv10 (spin) | 500 | Rb2V2Po6 | 36.118 | 45 | −113800.88527 | −0.730 | 0.0023 |
| Our DFT code | r2scan+rvv10 (spin) | 500 | Rb2V2Po6 | 36.148 | 45 | −113800.74352 | −0.760 | 0.0002 |
| Our DFT code | r2scan+rvv10 (spin) | 500 | Rb2V2Po6 | 35.958 | 45 | −113800.74411 | −0.677 | 0.0013 |
| Our DFT code | r2scan+rvv10 (spin) | 500 | Rb2V2Po6 | 35.889 | 45 | −113801.11263 | −0.701 | 0.0014 |
